# A search for the first reaction for F1-1: Co3Mo5F26

Its self-consistent runs, the preliminary ones and those for corrections included. Energies and band edges depend on the cutoff and k-points, and different programs and functionals share no zero
| Program | Functional | Cutoff (eV) | Cell | Å³/atom | k-points | Energy (eV) | Pressure (GPa) | Largest force (eV/Å) |
| --- | --- | --- | --- | --- | --- | --- | --- | --- |
| VASP | r2scan+rvv10 (spin) | 500 | Mo4F20 | 14.004 | 9 | −227.43891 |  | 0.3297 |
| VASP | r2scan+rvv10 (spin) | 600 | Mo4F20 | 13.338 | 9 | −227.47982 | −0.033 | 0.0241 |
| VASP | r2scan+rvv10 (spin) | 600 | Mo4F20 | 13.338 | 34 | −227.47934 | −0.067 | 0.0242 |
| VASP | r2scan+rvv10 | 500 | Mo4F20 | 13.338 | 14 | −226.17374 |  | 0.6537 |
| VASP | r2scan+rvv10 (spin) | 500 | Mo4F20 | 13.338 | 14 | −227.50679 |  | 0.0232 |
| VASP | r2scan+rvv10 (spin) | 500 | Mo4F20 | 13.338 | 14 | −227.61732 |  | 0.2264 |
| VASP | r2scan+rvv10 (spin) | 500 | Mo4F20 | 13.338 | 19 | −227.55127 |  | 0.1337 |
| VASP | r2scan+rvv10 (spin) | 600 | Mo4F20 | 13.338 | 24 | −227.58987 | −0.290 | 0.2327 |
| VASP | r2scan+rvv10 (spin) | 500 | Mo2F6 | 13.770 | 10 | −90.77769 |  | 0.5254 |
| VASP | r2scan+rvv10 (spin) | 600 | Mo2F6 | 13.277 | 6 | −90.96695 | −0.129 | 0.0113 |
| VASP | r2scan+rvv10 | 500 | Mo2F6 | 13.277 | 10 | −87.53663 |  | 0.4971 |
| VASP | r2scan+rvv10 (spin) | 500 | Mo2F6 | 13.277 | 10 | −90.98574 |  | 0.0025 |
| VASP | r2scan+rvv10 (spin) | 500 | Mo2F6 | 13.277 | 10 | −91.04104 |  | 0.0966 |
| VASP | r2scan+rvv10 (spin) | 500 | Mo4F12 | 13.277 | 16 | −182.00778 |  | 0.1097 |
| VASP | r2scan+rvv10 (spin) | 500 | Mo2F6 | 13.277 | 13 | −90.98682 |  | 0.0016 |
| VASP | r2scan+rvv10 (spin) | 500 | Mo4F12 | 13.277 | 16 | −182.04532 |  | 0.0914 |
| VASP | r2scan+rvv10 (spin) | 600 | Mo2F6 | 13.277 | 28 | −91.02405 | −0.836 | 0.1030 |
| VASP | r2scan+rvv10 (spin) | 500 | Co1Mo1F6 | 12.900 | 14 | −77.17605 |  | 0.1025 |
| VASP | r2scan+rvv10 (spin) | 600 | Co1Mo1F6 | 12.525 | 18 | −77.68473 | 0.217 | 0.0330 |
| VASP | r2scan+rvv10 (spin) | 600 | Co1Mo1F6 | 12.525 | 40 | −77.23046 | −0.192 | 0.0865 |
| VASP | r2scan+rvv10 | 500 | Co1Mo1F6 | 12.525 | 30 | −75.30320 |  | 0.3830 |
| VASP | r2scan+rvv10 (spin) | 500 | Co1Mo1F6 | 12.525 | 30 | −77.20940 |  | 0.0932 |
| VASP | r2scan+rvv10 (spin) | 500 | Co1Mo1F6 | 12.525 | 30 | −76.87862 |  | 0.2607 |
| VASP | r2scan+rvv10 (spin) | 500 | Co1Mo1F6 | 12.525 | 30 | −77.78345 |  | 0.0364 |
| VASP | r2scan+rvv10 (spin) | 500 | Co2Mo2F12 | 12.525 | 52 | −155.40467 |  | 0.1014 |
| VASP | r2scan+rvv10 (spin) | 500 | Co1Mo1F6 | 12.525 | 36 | −77.20662 |  | 0.0873 |
| VASP | r2scan+rvv10 (spin) | 500 | Co2Mo2F12 | 12.525 | 15 | −154.58247 |  | 0.4532 |
| VASP | r2scan+rvv10 (spin) | 500 | Co2Mo2F12 | 12.525 | 52 | −154.83948 |  | 0.4315 |
| VASP | r2scan+rvv10 (spin) | 500 | Co2Mo2F12 | 12.525 | 52 | −155.46025 |  | 0.1974 |
| VASP | r2scan+rvv10 (spin) | 600 | Co1Mo1F6 | 12.425 | 14 | −77.80606 | −0.088 | 0.0006 |
| VASP | r2scan+rvv10 (spin) | 600 | Co1Mo1F6 | 12.425 | 40 | −77.45548 | −1.536 | 0.1847 |
| VASP | r2scan+rvv10 (spin) | 600 | Co1Mo1F6 | 12.425 | 78 | −77.80630 | −0.081 | 0.0006 |
| VASP | r2scan+rvv10 (spin) | 500 | Co4Ni2F12 | 11.336 | 9 | −154.76601 |  | 0.0138 |
| VASP | r2scan+rvv10 (spin) | 600 | Co4Ni2F12 | 11.270 | 6 | −154.92669 | 0.071 | 0.0034 |
| VASP | r2scan+rvv10 | 500 | Co4Ni2F12 | 11.270 | 9 | −144.61124 |  | 0.7544 |
| VASP | r2scan+rvv10 (spin) | 500 | Co4Ni2F12 | 11.270 | 9 | −154.78303 |  | 0.0203 |
| VASP | r2scan+rvv10 (spin) | 500 | Co4Ni2F12 | 11.270 | 9 | −150.10342 |  | 0.8279 |
| VASP | r2scan+rvv10 (spin) | 500 | Co4Ni2F12 | 11.270 | 9 | −154.91033 |  | 0.0227 |
| VASP | r2scan+rvv10 (spin) | 500 | Co4Ni2F12 | 11.270 | 9 | −154.81756 |  | 0.0706 |
| VASP | r2scan+rvv10 (spin) | 500 | Co4Ni2F12 | 11.270 | 9 | −154.88798 |  | 0.0640 |
| VASP | r2scan+rvv10 (spin) | 500 | Co8Ni4F24 | 11.270 | 10 | −309.73388 |  | 0.0450 |
| VASP | r2scan+rvv10 (spin) | 500 | Co4Ni2F12 | 11.270 | 10 | −154.78229 |  | 0.0203 |
| VASP | r2scan+rvv10 (spin) | 600 | Co4Ni2F12 | 11.270 | 18 | −155.05604 | −0.237 | 0.0172 |
| VASP | r2scan+rvv10 (spin) | 500 | Mo1Ni1F6 | 12.535 | 14 | −76.28385 |  | 0.1235 |
| VASP | r2scan+rvv10 (spin) | 600 | Mo1Ni1F6 | 12.134 | 14 | −76.32527 | 0.045 | 0.0059 |
| VASP | r2scan+rvv10 (spin) | 600 | Mo1Ni1F6 | 12.134 | 40 | −76.18710 | 0.872 | 0.1118 |
| VASP | r2scan+rvv10 | 500 | Mo1Ni1F6 | 12.134 | 18 | −74.00178 |  | 0.5067 |
| VASP | r2scan+rvv10 (spin) | 500 | Mo1Ni1F6 | 12.134 | 18 | −76.30846 |  | 0.0173 |
| VASP | r2scan+rvv10 (spin) | 500 | Mo1Ni1F6 | 12.134 | 18 | −76.30846 |  | 0.0177 |
| VASP | r2scan+rvv10 (spin) | 500 | Mo2Ni2F12 | 12.134 | 28 | −152.40235 |  | 0.1580 |
| VASP | r2scan+rvv10 (spin) | 500 | Mo1Ni1F6 | 12.134 | 20 | −76.30800 |  | 0.0162 |
| VASP | r2scan+rvv10 (spin) | 500 | Mo2Ni2F12 | 12.134 | 28 | −152.49369 |  | 0.0848 |
| VASP | r2scan+rvv10 (spin) | 500 | Co2F4 | 11.497 | 15 | −52.60807 |  | 0.0046 |
| VASP | r2scan+rvv10 (spin) | 600 | Co2F4 | 11.430 | 12 | −52.65727 | 0.070 | 0.0014 |
| VASP | r2scan+rvv10 | 500 | Co2F4 | 11.430 | 15 | −49.04604 |  | 0.0467 |
| VASP | r2scan+rvv10 (spin) | 500 | Co2F4 | 11.430 | 15 | −52.60680 |  | 0.0091 |
| VASP | r2scan+rvv10 (spin) | 500 | Co2F4 | 11.430 | 15 | −52.63915 |  | 0.0025 |
| VASP | r2scan+rvv10 (spin) | 500 | Co4F8 | 11.430 | 9 | −105.24031 |  | 0.0592 |
| VASP | r2scan+rvv10 (spin) | 500 | Co4F8 | 11.430 | 14 | −104.98935 |  | 0.1536 |
| VASP | r2scan+rvv10 (spin) | 500 | Co2F4 | 11.430 | 16 | −52.60465 |  | 0.0093 |
| VASP | r2scan+rvv10 (spin) | 500 | Co4F8 | 11.430 | 9 | −105.25382 |  | 0.1034 |
| VASP | r2scan+rvv10 (spin) | 500 | Co4F8 | 11.430 | 15 | −105.25309 |  | 0.0434 |
| VASP | r2scan+rvv10 (spin) | 600 | Co2F4 | 11.430 | 42 | −52.68891 | −0.208 | 0.0103 |
| VASP | r2scan+rvv10 (spin) | 500 | Co2Ni4F12 | 11.188 | 9 | −151.73423 |  | 0.0387 |
| VASP | r2scan+rvv10 (spin) | 600 | Co2Ni4F12 | 11.112 | 6 | −151.88585 | 0.035 | 0.0031 |
| VASP | r2scan+rvv10 | 500 | Co2Ni4F12 | 11.112 | 9 | −141.73100 |  | 0.6671 |
| VASP | r2scan+rvv10 (spin) | 500 | Co2Ni4F12 | 11.112 | 9 | −151.74581 |  | 0.0293 |
| VASP | r2scan+rvv10 (spin) | 500 | Co2Ni4F12 | 11.112 | 9 | −149.33192 |  | 1.0995 |
| VASP | r2scan+rvv10 (spin) | 500 | Co2Ni4F12 | 11.112 | 9 | −151.83492 |  | 0.0728 |
| VASP | r2scan+rvv10 (spin) | 500 | Co2Ni4F12 | 11.112 | 9 | −151.81861 |  | 0.0644 |
| VASP | r2scan+rvv10 (spin) | 500 | Co2Ni4F12 | 11.112 | 9 | −151.90394 |  | 0.0495 |
| VASP | r2scan+rvv10 (spin) | 600 | Co2Ni4F12 | 11.112 | 18 | −152.04451 | −0.334 | 0.0239 |
| VASP | r2scan+rvv10 (spin) | 500 | Co1Ni1F4 | 11.265 | 19 | −51.08208 |  | 0.0294 |
| VASP | r2scan+rvv10 (spin) | 600 | Co1Ni1F4 | 11.196 | 14 | −51.12734 | 0.011 | 0.0044 |
| VASP | r2scan+rvv10 | 500 | Co1Ni1F4 | 11.196 | 19 | −47.74972 |  | 0.8298 |
| VASP | r2scan+rvv10 (spin) | 500 | Co1Ni1F4 | 11.196 | 19 | −51.08040 |  | 0.0163 |
| VASP | r2scan+rvv10 (spin) | 500 | Co1Ni1F4 | 11.196 | 19 | −49.87525 |  | 1.0308 |
| VASP | r2scan+rvv10 (spin) | 500 | Co1Ni1F4 | 11.196 | 19 | −51.12701 |  | 0.0167 |
| VASP | r2scan+rvv10 (spin) | 500 | Co2Ni2F8 | 11.196 | 14 | −102.16894 |  | 0.0159 |
| VASP | r2scan+rvv10 (spin) | 500 | Co2Ni2F8 | 11.196 | 12 | −102.21191 |  | 0.0674 |
| VASP | r2scan+rvv10 (spin) | 500 | Co2Ni2F8 | 11.196 | 14 | −102.21004 |  | 0.0200 |
| VASP | r2scan+rvv10 (spin) | 500 | Co2Ni2F8 | 11.196 | 11 | −102.21414 |  | 0.1317 |
| VASP | r2scan+rvv10 (spin) | 600 | Co1Ni1F4 | 11.196 | 63 | −51.17395 | −0.291 | 0.0163 |
